# Phonons of AgAuI2 in DFT: LiInAgAuI6

Calculated with VASP (r²SCAN+rVV10) and phonopy.

## The displacements

| Run | Atom | Displacement (Å) | Energy above the undisplaced cell (meV) | Restoring force over displacement (eV/Å²) | Electronic steps |
| --- | --- | --- | --- | --- | --- |
| 1 | Ag 1 | 0.0116 −0.0117 0.0113 | 0.54 | 2.280 | 11 |
| 2 | Ag 1 | −0.0116 0.0117 0.0113 | 0.42 | 2.632 | 11 |
| 3 | I 9 | 0.0116 −0.0117 0.0113 | 0.59 | 3.100 | 9 |
| 4 | I 9 | 0.0116 0.0117 0.0113 | 1.02 | 6.054 | 9 |
| 5 | I 11 | 0.0116 −0.0117 0.0113 | 1.14 | 6.472 | 9 |
| 6 | I 11 | 0.0116 0.0117 0.0113 | 0.33 | 3.183 | 11 |
| 7 | Au 25 | 0.0116 −0.0117 0.0113 | 0.27 | 1.427 | 11 |
| 8 | Au 25 | 0.0116 0.0117 0.0113 | 1.98 | 9.988 | 11 |
| 9 | Au 27 | 0.0116 −0.0117 0.0113 | 1.84 | 9.392 | 11 |
| 10 | Au 27 | 0.0116 0.0117 0.0113 | 0.40 | 2.146 | 9 |
| 11 | Ag 1 | −0.0116 0.0117 −0.0113 | 0.34 | 2.213 | 9 |
| 12 | Ag 1 | 0.0116 −0.0117 −0.0113 | 0.58 | 2.417 | 12 |
| 13 | I 9 | −0.0116 0.0117 −0.0113 | 0.64 | 2.999 | 9 |
| 14 | I 9 | −0.0116 −0.0117 −0.0113 | 1.35 | 5.746 | 9 |
| 15 | I 11 | −0.0116 0.0117 −0.0113 | 1.53 | 6.821 | 9 |
| 16 | I 11 | −0.0116 −0.0117 −0.0113 | 0.99 | 3.356 | 9 |
| 17 | Au 25 | −0.0116 0.0117 −0.0113 | 0.27 | 1.428 | 11 |
| 18 | Au 25 | −0.0116 −0.0117 −0.0113 | 1.98 | 9.986 | 9 |
| 19 | Au 27 | −0.0116 0.0117 −0.0113 | 1.85 | 9.387 | 9 |
| 20 | Au 27 | −0.0116 −0.0117 −0.0113 | 0.40 | 2.141 | 11 |

## The run that the report quotes

```
DAV:   3    -0.940146448687E+03    0.93830E-02   -0.14050E-01  7016   0.184E+00    0.939E-01
DAV:   4    -0.940146812968E+03   -0.36428E-03   -0.16381E-02  6872   0.848E-01    0.339E-01
DAV:   5    -0.940146467347E+03    0.34562E-03   -0.25923E-03  7464   0.258E-01    0.300E-01
DAV:   6    -0.940146513251E+03   -0.45904E-04   -0.44747E-04  6560   0.181E-01    0.106E-01
DAV:   7    -0.940146503633E+03    0.96177E-05   -0.21838E-04  6904   0.113E-01    0.522E-02
DAV:   8    -0.940146526519E+03   -0.22885E-04   -0.10901E-04  6920   0.549E-02    0.399E-02
DAV:   9    -0.940146527246E+03   -0.72726E-06   -0.67988E-06  4536   0.326E-02
   1 F= -.94014653E+03 E0= -.94014653E+03  d E =-.109971E-70
```

```
  FREE ENERGIE OF THE ION-ELECTRON SYSTEM (eV)
  ---------------------------------------------------
  free  energy   TOTEN  =      -940.14652725 eV

  energy  without entropy=     -940.14652725  energy(sigma->0) =     -940.14652725
 POSITION                                       TOTAL-FORCE (eV/Angst)
 -----------------------------------------------------------------------------------
     -0.00000      3.89104      7.80760        -0.000103      0.008131     -0.000295
      6.40809     -2.54026      7.80760         0.001557      0.006954      0.001466
      0.00000      3.89104     10.93064        -0.000021      0.008271      0.000266
      0.00000      3.89104      4.68456         0.001162      0.005700     -0.000921
      6.40809      2.54026     14.05368        -0.000061     -0.007837      0.000140
      6.40809      2.54026      7.80760         0.001131     -0.010350     -0.001046
      0.00000      8.97156     10.93064        -0.000354     -0.008177     -0.000249
      6.40809      2.54026     10.93064         0.001634     -0.009217      0.001578
     -2.20994      5.01412      9.36912         0.007763      0.006580      0.000106
      4.19815     -1.41718      9.36912         0.007530      0.006833     -0.000105
      1.60390     10.83493     12.49216         0.024835      0.003683     -0.001429
      8.01200      4.40363     12.49216         0.021289      0.007339     -0.000887
      4.80419     -4.40363      6.24608        -0.023559     -0.003976     -0.000880
     -1.60390      2.02767      6.24608        -0.020136     -0.007624     -0.001379
      2.20994      7.84848      9.36912        -0.007616     -0.006397      0.000140
      8.61803      1.41718      9.36912        -0.007843     -0.006263     -0.000124
      4.80419      4.40363     15.61520        -0.022186      0.006312      0.000135
      4.80419      4.40363      9.36912        -0.101526     -0.088127     -0.001392
      2.20994      5.01412     12.49216        -0.007464      0.007192     -0.000538
      2.20994      5.01412      6.24608        -0.007603      0.006589     -0.000075
      4.19815      1.41718      6.24608         0.007808     -0.006478     -0.000036
      4.19815      1.41718     12.49216         0.007912     -0.005878     -0.000577
      1.60390      2.02767      9.36912         0.022757     -0.005100      0.000121
      1.60390      2.02767      3.12304        -0.050961     -0.091867     -0.002443
      6.39646      6.41963      9.35779         0.146187      0.185116      0.011791
      0.00000     -0.00000      9.36912        -0.000044     -0.000981      0.001113
      6.40809      0.00000      6.24608         0.000024     -0.000232     -0.000313
      0.00000      6.43130      6.24608         0.000157     -0.000145      0.000123
      0.00000      6.43130      9.36912        -0.000136      0.000278     -0.000224
      6.40809      0.00000      9.36912        -0.000035     -0.000235      0.000128
      0.00000      0.00000      6.24608        -0.001121     -0.000115     -0.001997
      0.00000      0.00000      0.00000        -0.000980      0.000021     -0.002198
 -----------------------------------------------------------------------------------
    total drift:                               -0.000042     -0.000300     -0.000480
```

## Frequencies at the wave vectors that the supercell holds, in THz

(0.500, 0.500, 0.500): 0.50 0.50 0.73 0.73 0.82 0.82 0.95 0.95 1.01 1.01 1.14 1.14 1.17 1.17 1.28 1.28 1.30 1.30 1.59 1.59 1.65 1.65 1.85 1.85 2.21 2.21 2.21 2.21 2.57 2.57 2.71 2.71 2.96 2.96 3.02 3.02 3.27 3.27 3.35 3.35 4.28 4.28 4.33 4.33 5.64 5.64 5.75 5.75

Further known sources of error: the phonons' missing dipole–dipole term.
